# The study of a defect for S1: Se4Si3Cl4

Its self-consistent runs, the preliminary ones and those for corrections included. Energies and band edges depend on the cutoff and k-points, and different programs and functionals share no zero. A gap that is reported also takes in k-points off these meshes
| Program | Functional | Cutoff (eV) | Cell | Å³/atom | k-points | Energy (eV) | Band edges on its mesh (eV) | Pressure (GPa) | Largest force (eV/Å) |
| --- | --- | --- | --- | --- | --- | --- | --- | --- | --- |
| Our DFT code | r2scan+rvv10 | 500 | Si6Se8Cl8 | 27.720 | 10 | −56329.35491 | 3.1159 6.1272 | −0.001 | 0.0488 |
| Our DFT code | r2scan+rvv10 | 500 | Si6Se8Cl8 | 27.531 | 10 | −56329.36023 | 3.1891 6.1422 | 0.000 | 0.0002 |
| Our DFT code | r2scan+rvv10 | 500 | Si6Se8Cl8 | 27.531 | 31 | −56329.36104 | 3.2138 6.1412 | −0.000 | 0.0010 |
| Our DFT code | r2scan (the frozen core as stored) | 500 | Si6Se8Cl8 | 27.531 | 10 | −56348.08408 | 3.1997 6.1721 | 0.523 | 0.0667 |
| Our DFT code | r2scan (the frozen core as stored) | 500 | Si6Se8Cl8 | 27.531 | 31 | −56348.08484 | 3.2240 6.1709 | 0.522 | 0.0666 |
| Our DFT code | r2scan (the frozen core as stored) | 500 | Si6Se8Cl8 | 27.531 | 31 | −56348.08484 | 3.2240 6.1709 |  |  |
| Our DFT code | hse06 (the frozen core as stored) | 500 | Si6Se8Cl8 | 27.531 | 6 | −56241.74473 | 2.8222 6.3837 |  |  |
| Our DFT code | r2scan (the frozen core as stored) | 500 | Si6Se8Cl8 | 27.531 | 20 | −56348.08472 | 3.2043 6.2333 | 0.522 | 0.0666 |
| VASP | r2scan | 330 | Si6Se8Cl8 | 27.531 | 20 | −235.82722 |  | 0.450 | 0.0953 |
| VASP | r2scan+rvv10 | 330 | Si6Se8Cl8 | 27.531 | 20 | −232.19145 |  | −0.082 | 0.0455 |
| Our DFT code | r2scan | 500 | Si6Se8Cl8 | 27.531 | 10 | −56348.09668 | 3.2038 6.1804 | 0.592 | 0.0490 |
| Our DFT code | r2scan | 500 | Si6Se8Cl8 | 27.531 | 31 | −56348.09744 | 3.2280 6.1793 | 0.591 | 0.0483 |
| Our DFT code | r2scan | 500 | Si6Se8Cl8 | 27.531 | 10 | −56348.09668 | 3.2038 6.1804 |  |  |
| VASP | r2scan+rvv10 | 330 | Se3 | 29.201 | 38 | −42.45090 |  | −0.682 | 0.0596 |
| VASP | r2scan+rvv10 | 330 | Si2 | 20.168 | 22 | −17.40249 |  | −0.730 | 0.0000 |
| Our DFT code | r2scan+rvv10 (spin) | 500 | Si4Cl16 | 35.023 | 8 | −19908.50470 | −2.1457 4.1202 | −0.725 | 0.0626 |
| Our DFT code | r2scan+rvv10 | 500 | Si4Cl16 | 27.359 | 6 | −19908.99155 | −0.2159 5.9998 | −0.027 | 0.0396 |
| Our DFT code | r2scan+rvv10 | 500 | Si4Cl16 | 27.384 | 6 | −19908.99242 | −0.2630 5.9954 | 0.002 | 0.0054 |
| Our DFT code | r2scan+rvv10 | 500 | Si4Cl16 | 27.384 | 28 | −19908.99274 | −0.2353 5.9953 | 0.002 | 0.0054 |
| Our DFT code | r2scan+rvv10 (spin) | 500 | Si4Se8 | 28.550 | 14 | −46374.91010 | 3.8923 6.7499 | −0.644 | 0.0565 |
| Our DFT code | r2scan+rvv10 | 500 | Si4Se8 | 26.751 | 9 | −46374.98345 | 4.6663 7.4174 | −0.075 | 0.0312 |
| Our DFT code | r2scan+rvv10 | 500 | Si4Se8 | 26.598 | 9 | −46374.98595 | 4.7342 7.4700 | −0.007 | 0.0026 |
| Our DFT code | r2scan+rvv10 | 500 | Si4Se8 | 26.598 | 44 | −46374.98987 | 4.7450 7.3357 | −0.010 | 0.0036 |

Its other runs
| Program | Run | Functional | Cutoff or basis | Atoms | k-mesh | Charge | Energy (eV) | Levels round the gap (eV) |
| --- | --- | --- | --- | --- | --- | --- | --- | --- |
| VASP | supercell | pbesol | 300 eV | 66 | one point |  | −294.97430 | 1.365 1.390 4.087 4.244 |
| VASP | supercell | pbesol | 300 eV | 66 | one point | -1 | −292.36873 | 2.297 2.395 3.957 4.100 |
| VASP | supercell | pbesol | 300 eV | 66 | one point | -1 | −292.38965 | 2.255 2.281 3.980 4.119 |
| VASP | supercell | pbesol | 300 eV | 66 | one point | -1 | −292.47385 | 2.118 2.253 3.994 4.134 |
| VASP | supercell | pbesol | 300 eV | 66 | one point | +1 | −296.39257 | 1.310 1.371 2.404 3.825 |
| VASP | supercell | pbesol | 300 eV | 66 | one point | +1 | −296.32524 | 1.310 1.366 2.671 3.875 |
| VASP | supercell | pbesol | 300 eV | 66 | one point | +1 | −296.32542 | 1.311 1.369 2.690 3.862 |
| VASP | supercell | pbesol | 300 eV | 66 | one point | -1 | −292.47342 | 2.101 2.242 4.003 4.139 |
| VASP | supercell | pbesol | 300 eV | 66 | one point |  | −294.48270 | 1.396 1.481 4.030 4.138; 1.313 1.493 1.972 4.042 |
| VASP | supercell | pbesol | 300 eV | 66 | one point |  | −294.48196 | 1.392 1.515 4.038 4.144; 1.318 1.483 2.008 4.051 |
| VASP | supercell | pbesol | 300 eV | 66 | one point |  | −294.48323 | 1.398 1.497 4.034 4.144; 1.319 1.492 1.987 4.046 |
| VASP | supercell | r2scan+rvv10 | 330 eV | 66 | one point |  | −696.53460 | 1.112 1.131 4.254 4.455 |
| VASP | supercell | r2scan+rvv10 | 330 eV | 66 | one point | -1 | −700.41836 | 2.070 2.197 4.147 4.299 |
| VASP | supercell | r2scan+rvv10 | 330 eV | 66 | one point | +1 | −703.82365 | 1.052 1.113 2.274 3.995 |
| VASP | supercell | r2scan+rvv10 | 330 eV | 66 | one point |  | −702.33283 | 1.088 1.101 4.226 4.378; 1.078 1.163 1.901 4.235 |
| VASP | supercell | pbesol | 300 eV | 66 | one point |  | −294.96837 | 1.367 1.391 4.084 4.241 |
| VASP | supercell | r2scan+rvv10 | 330 eV | 66 | one point | -1 | −700.09123 | 2.401 2.651 4.155 4.330 |
